# HSE06 under pressure for F1: Lu3B8Sb5O24

Its self-consistent runs, the preliminary ones and those for corrections included. Energies and band edges depend on the cutoff and k-points, and different programs and functionals share no zero. A gap that is reported also takes in k-points off these meshes
| Program | Functional | Cutoff (eV) | Cell | Å³/atom | k-points | Energy (eV) | Band edges on its mesh (eV) | Pressure (GPa) | Largest force (eV/Å) |
| --- | --- | --- | --- | --- | --- | --- | --- | --- | --- |
| Our DFT code | r2scan+rvv10 | 500 | Lu3Sb5B8O24 | 11.046 | 51 | −91634.84416 | 8.6264 11.6259 | −0.388 | 0.0013 |
| Our DFT code | r2scan+rvv10 | 500 | Lu3Sb5B8O24 | 11.157 | 51 | −91634.81348 | 8.4558 11.4902 | −1.171 | 0.0017 |
| Our DFT code | r2scan+rvv10 | 500 | Lu3Sb5B8O24 | 11.157 | 51 | −91634.81466 | 8.4171 11.5132 | −1.133 | 0.0015 |
| Our DFT code | r2scan+rvv10 | 500 | Lu3Sb5B8O24 | 11.157 | 51 | −91634.79911 | 8.5053 11.4716 | −1.314 | 0.0020 |
| Our DFT code | r2scan+rvv10 | 500 | Lu3Sb5B8O24 | 11.046 | 51 | −91634.83063 | 8.6477 11.6176 | −0.524 | 0.0020 |
| Our DFT code | r2scan+rvv10 | 500 | Lu3Sb5B8O24 | 11.046 | 51 | −91634.82827 | 8.6262 11.6007 | −0.388 | 0.0013 |
| Our DFT code | r2scan+rvv10 | 500 | Lu3Sb5B8O24 | 11.046 | 51 | −91634.83015 | 8.6420 11.6328 | −0.346 | 0.0009 |
| Our DFT code | r2scan+rvv10 | 500 | Lu3Sb5B8O24 | 10.827 | 51 | −91634.81840 | 8.9778 11.8984 | 1.339 | 0.0020 |
| Our DFT code | r2scan+rvv10 | 500 | Lu3Sb5B8O24 | 11.269 | 51 | −91634.77908 | 8.2781 11.3652 | −1.936 | 0.0010 |
| Our DFT code | r2scan+rvv10 | 500 | Lu3Sb5B8O24 | 10.827 | 51 | −91634.81847 | 8.9762 11.8992 | 1.342 | 0.0018 |
| Our DFT code | r2scan+rvv10 | 500 | Lu3Sb5B8O24 | 11.269 | 51 | −91634.77903 | 8.2796 11.3647 | −1.940 | 0.0010 |
| Our DFT code | hse06 | 500 | Lu3Sb5B8O24 | 11.046 | 10 | −91533.68350 | 8.0659 12.0335 |  |  |
| Our DFT code | r2scan+rvv10 | 500 | Lu3Sb5B8O24 | 10.827 | 14 | −91634.81845 | 8.9896 11.9377 |  |  |
| Our DFT code | r2scan+rvv10 | 500 | Lu3Sb5B8O24 | 11.046 | 14 | −91634.84415 | 8.6394 11.6638 |  |  |
| Our DFT code | r2scan+rvv10 | 500 | Lu3Sb5B8O24 | 11.269 | 13 | −91634.77904 | 8.2643 11.4493 |  |  |
| Our DFT code | hse06 | 500 | Lu3Sb5B8O24 | 10.827 | 10 | −91533.56289 | 8.4144 12.3273 |  |  |
| Our DFT code | hse06 | 500 | Lu3Sb5B8O24 | 11.046 | 10 | −91533.70204 | 8.0602 12.0478 |  |  |
| Our DFT code | hse06 | 500 | Lu3Sb5B8O24 | 11.269 | 10 | −91533.75338 | 7.7102 11.7801 |  |  |
